# The study of a defect for F1-1: K3Na7Li8Si6O3F36

Its self-consistent runs, the preliminary ones and those for corrections included. Energies and band edges depend on the cutoff and k-points, and different programs and functionals share no zero. A gap that is reported also takes in k-points off these meshes
| Program | Functional | Cutoff (eV) | Cell | Å³/atom | k-points | Energy (eV) | Band edges on its mesh (eV) | Pressure (GPa) | Largest force (eV/Å) |
| --- | --- | --- | --- | --- | --- | --- | --- | --- | --- |
| Our DFT code | r2scan+rvv10 | 500 | K3Na7Li8Si6O3F36 | 11.709 | 10 | −51448.61028 | 1.7211 8.2740 | −0.027 | 0.0622 |
| Our DFT code | r2scan+rvv10 | 500 | K3Na7Li8Si6O3F36 | 11.719 | 10 | −51448.62188 | 1.7212 8.2673 | −0.002 | 0.0097 |
| Our DFT code | r2scan+rvv10 | 500 | K3Na7Li8Si6O3F36 | 11.719 | 31 | −51448.62173 | 1.7214 8.2673 | −0.001 | 0.0097 |
| Our DFT code | r2scan (the frozen core as stored) | 500 | K3Na7Li8Si6O3F36 | 11.719 | 10 | −51470.56741 | 1.7282 8.3913 | 0.725 | 0.0565 |
| Our DFT code | r2scan (the frozen core as stored) | 500 | K3Na7Li8Si6O3F36 | 11.719 | 31 | −51470.56726 | 1.7284 8.3913 | 0.725 | 0.0565 |
| Our DFT code | r2scan (the frozen core as stored) | 500 | K3Na7Li8Si6O3F36 | 11.719 | 31 | −51470.56726 | 1.7284 8.3913 |  |  |
| Our DFT code | hse06 (the frozen core as stored) | 500 | K3Na7Li8Si6O3F36 | 11.719 | 6 | −51356.49626 | 0.7674 8.6519 |  |  |
| Our DFT code | r2scan (the frozen core as stored) | 500 | K3Na7Li8Si6O3F36 | 11.719 | 19 | −51470.56727 | 1.7283 8.3913 | 0.725 | 0.0565 |
| VASP | r2scan | 420 | K3Na7Li8Si6O3F36 | 11.719 | 19 | −446.36650 |  | −4.023 | 0.1161 |
| VASP | r2scan+rvv10 | 420 | K3Na7Li8Si6O3F36 | 11.719 | 19 | −433.40817 |  | −4.842 | 0.1229 |
| Our DFT code | r2scan | 500 | K3Na7Li8Si6O3F36 | 11.719 | 10 | −51470.60926 | 1.7310 8.3949 | 0.804 | 0.0370 |
| Our DFT code | r2scan | 500 | K3Na7Li8Si6O3F36 | 11.719 | 31 | −51470.60911 | 1.7312 8.3949 | 0.805 | 0.0370 |
| Our DFT code | r2scan | 500 | K3Na7Li8Si6O3F36 | 11.719 | 10 | −51470.60926 | 1.7310 8.3949 |  |  |
| VASP | r2scan+rvv10 | 420 | K1 | 76.265 | 35 | −5.71510 |  | −0.081 | 0.0000 |
| VASP | r2scan+rvv10 | 420 | Li1 | 21.007 | 104 | −2.31585 |  | 0.018 | 0.0000 |
| VASP | r2scan+rvv10 | 420 | Na1 | 37.656 | 56 | −3.27982 |  | −0.263 | 0.0000 |
| VASP | r2scan+rvv10 (spin) | 420 | O2 | 764.940 | 1 | −11.34130 |  | −0.025 | 1.5171 |
| VASP | r2scan+rvv10 | 420 | Si2 | 20.168 | 22 | −17.40455 |  | −0.678 | 0.0000 |
| Our DFT code | r2scan+rvv10 (spin) | 500 | Li1F1 | 8.176 | 29 | −1017.90117 | 0.3582 10.3410 | −3.029 | 0.0000 |
| Our DFT code | r2scan+rvv10 | 500 | Li1F1 | 7.834 | 20 | −1017.90763 | 0.7061 11.0966 | 0.110 | 0.0000 |
| Our DFT code | r2scan+rvv10 | 500 | Li1F1 | 7.834 | 84 | −1017.90765 | 0.7061 11.0966 | 0.112 | 0.0000 |
| Our DFT code | r2scan+rvv10 (spin) | 500 | Na1F1 | 12.387 | 20 | −2300.60061 | 0.4077 7.4855 | −1.919 | 0.0000 |
| Our DFT code | r2scan+rvv10 | 500 | Na1F1 | 11.950 | 16 | −2300.60614 | 0.6761 7.9610 | −0.046 | 0.0000 |
| Our DFT code | r2scan+rvv10 | 500 | Na1F1 | 11.950 | 72 | −2300.60615 | 0.6761 7.9610 | −0.046 | 0.0000 |
| Our DFT code | r2scan+rvv10 (spin) | 500 | Si3O6 | 12.652 | 19 | −5337.09264 | 2.0017 8.5000 | −0.926 | 0.0252 |
| Our DFT code | r2scan+rvv10 | 500 | Si3O6 | 12.435 | 13 | −5337.10294 | 2.1480 8.7228 | −0.182 | 0.0295 |
| Our DFT code | r2scan+rvv10 | 500 | Si3O6 | 12.435 | 55 | −5337.10296 | 2.1682 8.7228 | −0.182 | 0.0295 |
| Our DFT code | r2scan+rvv10 (spin) | 500 | K4Si2F12 | 13.793 | 8 | −17183.94758 | 0.8906 9.4055 | −1.044 | 0.0754 |
| Our DFT code | r2scan+rvv10 | 500 | K4Si2F12 | 13.269 | 8 | −17183.97705 | 1.2192 9.9707 | 0.044 | 0.0256 |
| Our DFT code | r2scan+rvv10 | 500 | K4Si2F12 | 13.269 | 24 | −17183.97695 | 1.2192 9.9707 | 0.044 | 0.0255 |

Its other runs
| Program | Run | Functional | Cutoff or basis | Atoms | k-mesh | Charge | Energy (eV) | Levels round the gap (eV) |
| --- | --- | --- | --- | --- | --- | --- | --- | --- |
| VASP | supercell | pbesol | 420 eV | 126 | one point |  | −678.49127 | −0.776 −0.721 5.565 5.955 |
| VASP | supercell | pbesol | 420 eV | 125 | one point | +2 | −672.69652 | −0.725 −0.434 4.993 5.755 |
| VASP | supercell | pbesol | 420 eV | 125 | one point | +2 | −672.45798 | −0.658 −0.603 4.863 5.692 |
| VASP | supercell | pbesol | 420 eV | 125 | one point | +2 | −672.62393 | −0.718 −0.698 4.833 5.645 |
| VASP | supercell | pbesol | 420 eV | 125 | one point |  | −667.81898 | −0.734 0.803 5.523 5.866 |
| VASP | supercell | pbesol | 420 eV | 125 | one point |  | −667.81633 | −0.730 0.785 5.523 5.867 |
| VASP | supercell | pbesol | 420 eV | 125 | one point |  | −667.81503 | −0.731 0.801 5.521 5.865 |
| VASP | supercell | pbesol | 420 eV | 125 | one point |  | −667.77739 | −0.743 0.961 5.500 5.837 |
| VASP | supercell | pbesol | 420 eV | 125 | one point | +1 | −669.50444 | −0.589 1.466 5.561 5.737; −0.778 −0.589 3.124 5.591 |
| VASP | supercell | pbesol | 420 eV | 125 | one point | +1 | −669.50485 | −0.560 1.308 5.565 5.735; −0.728 −0.559 2.978 5.595 |
| VASP | supercell | pbesol | 420 eV | 125 | one point | +1 | −669.51228 | −0.594 1.424 5.561 5.750; −0.774 −0.594 3.086 5.590 |
| VASP | supercell | r2scan+rvv10 | 420 eV | 126 | one point |  | −866.88174 | −1.290 −1.240 5.717 6.065 |
| VASP | supercell | r2scan+rvv10 | 420 eV | 125 | one point | +2 | −859.80805 | −1.154 −0.887 5.259 5.897 |
| VASP | supercell | r2scan+rvv10 | 420 eV | 125 | one point |  | −855.11318 | −1.230 0.519 5.646 5.957 |
| VASP | supercell | r2scan+rvv10 | 420 eV | 125 | one point | +1 | −856.80095 | −1.057 0.954 5.680 5.910; −1.287 −1.057 3.504 5.717 |
